# Charges and bonding: Ga2Ir3Pb3O12, polymorph S58

Calculated with VASP (r²SCAN+rVV10, r²SCAN and HSE06).

The nominal charges in Ga2Ir3Pb3O12 are Ga +3, Ir +4, Pb +2 and O -2.

Charges and bonding of Ga2Ir3Pb3O12 in polymorph S58
Structure: S349 (P1), 20 atoms
Spins: collinear, with opposed sublattices, the lowest order found in this cell; U − J: none
Method: Bader basins of the density in r²SCAN with rVV10, by critic2

Bader charges (e) and basin volumes (Å³), as each element's mean (± is the change with lighter settings and to HSE06, and at least 0.01)
Ga: +1.91 ± 0.03, nominal charge +3, volume 7.4, sites from +1.90 to +1.93
Ir: +1.72 ± 0.05, nominal charge +4, volume 12.9, sites from +1.69 to +1.74
Pb: +1.42 ± 0.04, nominal charge +2, volume 23.7, sites from +1.41 to +1.45
O: -1.10 ± 0.03, nominal charge -2, volume 12.8, sites from -1.19 to -0.97
Nominal charges are assumed with the formula, for every polymorph alike, and need not be this structure's oxidation states

Hirshfeld charges (e), as each element's mean
Ga +0.38, Ir +0.32, Pb +0.55, O -0.28

Least density on the line between neighbours (e/Å³), as a mean, with their mean distance and the ELF there
Ir–O: 0.84 at 2.02 Å, ELF 0.25
Ga–O: 0.58 at 2.01 Å, ELF 0.21
Pb–O: 0.35 at 2.45 Å, ELF 0.16
Ga–Pb: 0.13 at 3.10 Å, ELF 0.06

Range of the smooth density's electrostatic energy at the nuclei, among each element's sites (eV; not core levels: no exchange, correlation or one-centre terms)
Ga 0.08, Ir 0.03, Pb 0.28, O 1.19

Moments of 0.1 μB or more, in spheres (radii O 0.88 Å, Ir 0.88 Å; the spin outside is missed, so projected moments can be larger)
Ir +0.39, -0.34, +0.40; O +0.10

Wall time and hardware
r²SCAN+rVV10, self-consistent (for the charges), in VASP at 600 eV, 20 atoms of S349 (P1), 36 k-points, 117 bands: 888 s on 16 CPU cores (AMD EPYC)
r²SCAN+rVV10, ELF of converged orbitals (for the charges), in VASP at 600 eV, 20 atoms of S349 (P1), 36 k-points, 120 bands: 12 s on 16 CPU cores (AMD EPYC)
r²SCAN, self-consistent (for the charges' error bars), in VASP at 500 eV, 20 atoms of S349 (P1), 8 k-points, 117 bands: 185 s on 16 CPU cores (Intel(R) Xeon(R) Processor)
HSE06, self-consistent from converged r²SCAN orbitals (for the charges' error bars), in VASP at 500 eV, 20 atoms of S349 (P1), 8 k-points, 106 bands: 1975 s on 16 CPU cores (Intel(R) Xeon(R) Processor)
Bader basins in critic2, 20 atoms of S349 (P1), grid 108×120×128: 3.9 s with 16 CPU threads (AMD EPYC)
Hirshfeld charges in critic2, 20 atoms of S349 (P1), grid 108×120×128: 10.3 s with 16 CPU threads (AMD EPYC)
